# Searches of neighbouring compositions: Na3Hg2HN6O19

DFT here is VASP in r²SCAN+rVV10. “The potential” is a learned interatomic potential.

Hg2N2O7, as DFT relaxed it:
P1; a 6.996, b 9.605, c 9.661, α 78.2, β 69.7, γ 69.8
Hg 0.001 0.271 0.394
Hg 0.793 0.988 0.606
Hg 0.504 0.784 0.305
Hg 0.500 0.274 0.396
Hg 0.562 0.711 0.825
Hg 0.272 0.490 0.109
Hg 0.984 0.192 0.921
Hg 0.061 0.709 0.827
N 0.242 0.990 0.616
N 0.092 0.733 0.343
N 0.338 0.986 0.045
N 0.770 0.992 0.189
N 0.821 0.484 0.116
N 0.560 0.242 0.879
N 0.615 0.562 0.541
N 0.116 0.414 0.684
O 0.416 0.980 0.628
O 0.146 0.286 0.649
O 0.701 0.478 0.631
O 0.733 0.203 0.500
O 0.215 0.002 0.492
O 0.658 0.109 0.863
O 0.051 0.867 0.356
O 0.810 0.113 0.176
O 0.084 0.987 0.731
O 0.278 0.081 0.129
O 0.266 0.002 0.936
O 0.956 0.672 0.360
O 0.832 0.776 0.719
O 0.620 0.971 0.306
O 0.981 0.370 0.113
O 0.865 0.901 0.098
O 0.479 0.863 0.057
O 0.286 0.655 0.934
O 0.843 0.611 0.100
O 0.290 0.653 0.305
O 0.646 0.319 0.923
O 0.207 0.501 0.597
O 0.644 0.469 0.137
O 0.485 0.690 0.573
O 0.655 0.527 0.413
O 0.385 0.306 0.860
O 0.274 0.329 0.288
O 0.992 0.448 0.811
Hg has 2 or 5 O at 2.04–2.58 Å; N has 3 O at 1.22–1.30 Å.

The relaxation of Hg2N2O7 on the coarser k-mesh, printed by the script:
step   energy/eV  volume/Å³  force/(eV/Å)  pressure/GPa  cycles
   1  -639.80728     587.26        0.2431         1.124       8
   2  -639.78118    575.576         0.255         1.817      11
   3  -639.84472      590.1        0.2352        -0.491      10
   4  -639.84953    584.872        0.1678        -0.348      11
   5  -639.85879    584.784         0.104         0.083      11
   6  -639.86636    587.025         0.186        -0.039      11
   7  -639.87099    585.422        0.0886        -0.139      11
   8  -639.87282    583.902        0.1203        -0.208      11
   9  -639.87731    583.699        0.2138        -0.099      11
  10   -639.8788    584.614        0.1441        -0.066      11
  11  -639.88476    584.461         0.082        -0.172      12
  12  -639.88716    582.165        0.1753         -0.21      11
  13  -639.89116      581.3         0.231        -0.268      11
  14  -639.89647    580.928        0.2806        -0.248      11
  15  -639.90399    579.625        0.3698        -0.261      11
  16   -639.9133    578.176        0.3943        -0.304      11
  17  -639.84596    574.686        1.4185        -0.395      12
  18  -639.85372    577.752         1.243         0.715      11
  19  -639.91788    577.327        0.8456        -0.238      11
  20  -639.91717     576.96         0.713        -0.441      11
  21  -639.91095    575.771        1.1593        -0.073      12
  22  -639.85954    574.835        1.8302          0.51      11
  23  -639.93957    575.573        0.4979        -0.537      11
  24  -639.83838    576.415        1.7609         0.493      11
  25   -639.9074    575.662        0.7131        -0.194      11
  26  -639.92604    575.679        1.1916         0.605      11
  27   -639.9273     573.08        1.0003        -0.305      12
  28  -639.93998     575.21        0.6411         0.421      11
  29  -639.90929    574.223        1.0784        -0.031      12
  30  -639.93525    573.091        0.8673        -0.451      11
  31   -639.9524    573.791        0.5277        -0.283      11
  32  -639.94111    574.244        0.8611        -0.198      11
  33  -639.92974     573.56        0.9338        -0.277      12
  34  -639.94043    574.155        0.9151          0.28      11
  35  -639.94458    573.792        1.0778        -0.034      11
  36  -639.95915    572.621        0.3519        -0.108      11
  37  -639.96121    573.213        0.5763        -0.014      11
  38  -639.95996     572.97         0.401        -0.107      11
  39  -639.96267    572.523        0.6019        -0.098      12
  40  -639.97244    571.758         0.472        -0.202      11
  41  -639.96577    572.408        0.5278        -0.032      12
  42  -639.96785    572.408        0.5263        -0.035       9
  43   -639.9328    561.029        0.4983         0.592      11
  44  -639.95384    570.618        0.4757        -0.368      11
  45  -639.98228    569.728        0.2594        -0.015      12
  46  -639.98735    571.077        0.3239        -0.128      11
  47  -639.99291    570.268        0.1143        -0.083      11
  48  -639.99715    569.395        0.2453        -0.099      11
  49  -639.99633    569.777        0.2071        -0.136      12
  50  -640.00128    569.744        0.1501        -0.093      12
  51   -640.0001    569.279        0.2479        -0.086      11
  52  -640.00322    569.609        0.1258        -0.148      12
  53  -640.00129    569.089        0.4153        -0.108      12
  54   -640.0005    569.609        0.1264         -0.14       8
  55   -639.9542    558.283        0.2984         0.458      11
  56   -639.9877      568.4        0.2278        -0.075      10
  57  -640.00326     569.25        0.0474        -0.031      11
  58  -640.00356    568.872        0.0589         0.002      12
  59    -640.005    568.887        0.0285        -0.033      12

VASP's OSZICAR for Hg2N2O7, on the final 4×3×3 k-mesh:
       N       E                     dE             d eps       ncg     rms          rms(c)
DAV:   1    -0.640093870879E+03   -0.64009E+03   -0.80030E+00 11376   0.201E+01    0.386E+00
DAV:   2    -0.640005137768E+03    0.88733E-01   -0.61982E-01 13266   0.496E+00    0.197E+00
DAV:   3    -0.640008447352E+03   -0.33096E-02   -0.95909E-02 13221   0.150E+00    0.953E-01
DAV:   4    -0.640007757595E+03    0.68976E-03   -0.96107E-03 13293   0.610E-01    0.434E-01
DAV:   5    -0.640007788792E+03   -0.31197E-04   -0.16731E-03 11835   0.214E-01    0.108E-01
DAV:   6    -0.640007799345E+03   -0.10553E-04   -0.50214E-04 13167   0.105E-01    0.636E-02
DAV:   7    -0.640007790925E+03    0.84203E-05   -0.53760E-05  8838   0.445E-02
   1 F= -.64000779E+03 E0= -.64000779E+03  d E =-.124825-102

Na2HgN4O12, as DFT relaxed it:
C2; a 10.108, b 7.949, c 7.511, α 90.0, β 131.3, γ 90.0
Na 2b 0.500 0.588 0.500
Na 2a 0.000 0.948 0.000
Hg 2a 0.000 0.447 0.000
N 4c 0.802 0.360 0.497
N 4c 0.292 0.116 0.087
O 4c 0.710 0.462 0.498
O 4c 0.949 0.311 0.694
O 4c 0.729 0.671 0.171
O 4c 0.259 0.803 0.312
O 4c 0.708 0.510 0.921
O 4c 0.442 0.162 0.169
Na has 8 O at 2.36–2.83 Å; Hg has 6 O at 2.28–2.65 Å; N has 3 O at 1.23–1.28 Å.

The relaxation of Na2HgN4O12 on the coarser k-mesh, printed by the script:
step   energy/eV  volume/Å³  force/(eV/Å)  pressure/GPa  cycles
   1  -174.02011     231.54        0.2523         0.583       9
   2  -174.02817    226.931         0.249         1.041      11
   3  -174.04838     227.12        0.0763        -0.163      11
   4   -174.0464    225.911        0.0779        -0.077      11
   5  -174.05047    227.102        0.0402        -0.158      11
   6  -174.04825    226.013        0.0594         0.039      11
   7  -174.05121    226.697        0.0171        -0.116      12

VASP's OSZICAR for Na2HgN4O12, on the final 4×4×4 k-mesh:
       N       E                     dE             d eps       ncg     rms          rms(c)
DAV:   1    -0.174130792482E+03   -0.17413E+03   -0.34405E+00  5392   0.211E+01    0.236E+00
DAV:   2    -0.174048388336E+03    0.82404E-01   -0.25994E-01  6744   0.617E+00    0.971E-01
DAV:   3    -0.174051997817E+03   -0.36095E-02   -0.50991E-02  6192   0.158E+00    0.560E-01
DAV:   4    -0.174051320912E+03    0.67690E-03   -0.40206E-03  6672   0.545E-01    0.228E-01
DAV:   5    -0.174050961156E+03    0.35976E-03   -0.95299E-04  6296   0.324E-01    0.389E-02
DAV:   6    -0.174050954197E+03    0.69596E-05   -0.11309E-04  6360   0.131E-01    0.221E-02
DAV:   7    -0.174050931013E+03    0.23184E-04   -0.13338E-05  4264   0.378E-02    0.736E-03
DAV:   8    -0.174050926956E+03    0.40564E-05   -0.71370E-06  3680   0.228E-02
   1 F= -.17405093E+03 E0= -.17405093E+03  d E =-.150745E-77

Hg2HN3O10, as DFT relaxed it:
P1; a 5.271, b 6.850, c 11.219, α 90.4, β 96.9, γ 90.9
Hg 0.769 0.601 0.286
Hg 0.573 0.092 0.573
Hg 0.157 0.949 0.922
Hg 0.169 0.454 0.915
H 0.109 0.213 0.087
H 0.238 0.714 0.755
N 0.213 0.842 0.333
N 0.581 0.678 0.620
N 0.717 0.220 0.193
N 0.021 0.278 0.500
N 0.645 0.245 0.829
N 0.687 0.747 0.016
O 0.540 0.521 0.666
O 0.435 0.824 0.647
O 0.946 0.277 0.199
O 0.353 0.984 0.362
O 0.285 0.686 0.294
O 0.743 0.712 0.553
O 0.556 0.343 0.231
O 0.157 0.396 0.456
O 0.210 0.206 0.018
O 0.639 0.062 0.156
O 0.424 0.192 0.785
O 0.677 0.351 0.921
O 0.657 0.845 0.922
O 0.773 0.296 0.474
O 0.099 0.142 0.566
O 0.833 0.193 0.778
O 0.909 0.708 0.064
O 0.970 0.860 0.345
O 0.111 0.702 0.812
O 0.498 0.688 0.064
Hg has 2 or 3 O at 2.05–2.52 Å; H has 1 O at 0.98–0.99 Å; N has 3 O at 1.21–1.32 Å.

The relaxation of Hg2HN3O10 on the coarser k-mesh, printed by the script:
step   energy/eV  volume/Å³  force/(eV/Å)  pressure/GPa  cycles
   1  -384.71786    408.102        0.2752         0.958       8
   2  -384.71588    399.989        0.2675         1.388      11
   3  -384.75324    403.722        0.1524        -0.214      12
   4  -384.73992    401.766        0.1935        -0.461      11
   5  -384.76041     403.38        0.1056        -0.055      11
   6  -384.75416    402.845        0.1741        -0.053      11
   7  -384.76536    403.006        0.1202        -0.092      12
   8  -384.76293    402.403        0.1647        -0.202      12
   9  -384.76697    402.068        0.0529        -0.097      11
  10  -384.76548    402.421        0.1356        -0.164      11
  11  -384.76748    402.429        0.0543        -0.131      12
  12  -384.76725    402.588        0.0875        -0.148      12
  13   -384.7682     402.07        0.0304        -0.125      12

VASP's OSZICAR for Hg2HN3O10, on the final 5×4×2 k-mesh:
       N       E                     dE             d eps       ncg     rms          rms(c)
DAV:   1    -0.384837013032E+03   -0.38484E+03   -0.52188E+00  8325   0.204E+01    0.308E+00
DAV:   2    -0.384765754108E+03    0.71259E-01   -0.43197E-01  9960   0.513E+00    0.147E+00
DAV:   3    -0.384769255845E+03   -0.35017E-02   -0.69369E-02 10151   0.139E+00    0.775E-01
DAV:   4    -0.384769239398E+03    0.16447E-04   -0.10606E-02 10944   0.761E-01    0.308E-01
DAV:   5    -0.384768643899E+03    0.59550E-03   -0.18503E-03  9624   0.317E-01    0.636E-02
DAV:   6    -0.384768681205E+03   -0.37306E-04   -0.59509E-04 10440   0.120E-01    0.418E-02
DAV:   7    -0.384768672732E+03    0.84733E-05   -0.43890E-05  7176   0.509E-02
   1 F= -.38476867E+03 E0= -.38476867E+03  d E =-.110068E-13

NaHgN3O9, as DFT relaxed it:
P1; a 6.648, b 7.355, c 8.358, α 64.1, β 86.5, γ 69.8
Na 0.320 0.377 0.475
Na 0.979 0.242 0.907
Hg 0.615 0.855 0.192
Hg 0.109 0.838 0.708
N 0.495 0.961 0.485
N 0.774 0.657 0.945
N 0.428 0.300 0.862
N 0.249 0.689 0.084
N 0.993 0.997 0.324
N 0.870 0.379 0.491
O 0.348 0.169 0.977
O 0.307 0.696 0.219
O 0.086 0.117 0.318
O 0.009 0.243 0.625
O 0.975 0.848 0.476
O 0.924 0.528 0.372
O 0.617 0.276 0.884
O 0.227 0.531 0.086
O 0.521 0.118 0.358
O 0.213 0.864 0.935
O 0.872 0.613 0.826
O 0.695 0.364 0.478
O 0.522 0.789 0.470
O 0.439 0.967 0.628
O 0.768 0.833 0.947
O 0.689 0.540 0.055
O 0.305 0.452 0.726
O 0.912 0.009 0.188
Na has 6 or 7 O at 2.34–2.61 Å; Hg has 3 or 6 O at 2.15–2.64 Å; N has 3 O at 1.22–1.30 Å.

The relaxation of NaHgN3O9 on the coarser k-mesh, printed by the script:
step   energy/eV  volume/Å³  force/(eV/Å)  pressure/GPa  cycles
   1  -278.39953    348.031        0.2822          0.67       9
   2  -278.40283    341.112        0.2878         1.225      13
   3  -278.43245    343.804        0.1055        -0.212      11
   4  -278.40584    343.996        0.2686        -0.587      11
   5  -278.43734    343.416        0.0955             0      11
   6  -278.43822    343.247         0.086        -0.121      11
   7  -278.44033    343.131        0.0289        -0.114      12

VASP's OSZICAR for NaHgN3O9, on the final 4×4×3 k-mesh:
       N       E                     dE             d eps       ncg     rms          rms(c)
DAV:   1    -0.278470427845E+03   -0.27847E+03   -0.40678E+00  8512   0.195E+01    0.236E+00
DAV:   2    -0.278439421297E+03    0.31007E-01   -0.34732E-01 10608   0.510E+00    0.129E+00
DAV:   3    -0.278441014016E+03   -0.15927E-02   -0.42545E-02 11016   0.125E+00    0.644E-01
DAV:   4    -0.278440640209E+03    0.37381E-03   -0.48717E-03 11008   0.530E-01    0.193E-01
DAV:   5    -0.278440399743E+03    0.24047E-03   -0.84695E-04 10000   0.233E-01    0.380E-02
DAV:   6    -0.278440396499E+03    0.32434E-05   -0.17079E-04 10360   0.848E-02    0.261E-02
DAV:   7    -0.278440383636E+03    0.12863E-04   -0.89004E-06  5368   0.333E-02    0.100E-02
DAV:   8    -0.278440376425E+03    0.72108E-05   -0.57258E-06  4992   0.198E-02
   1 F= -.27844038E+03 E0= -.27844038E+03  d E =-.843504E-60

HgH8N2O10, as DFT relaxed it:
Fdd2; a 5.717, b 25.468, c 10.633, α 90.0, β 90.0, γ 90.0
Hg 8a 0.750 0.250 0.738
H 16b 0.234 0.060 0.797
H 16b 0.291 0.000 0.775
H 16b 0.888 0.166 0.911
H 16b 0.100 0.201 0.869
N 16b 0.397 0.160 0.747
O 16b 0.380 0.202 0.809
O 16b 0.583 0.151 0.687
O 16b 0.231 0.129 0.745
O 16b 0.270 0.027 0.840
O 16b 0.939 0.203 0.903
Hg has 8 O at 2.31–2.74 Å; H has 1 O at 0.98–0.99 Å; N has 3 O at 1.24–1.26 Å.

The relaxation of HgH8N2O10 on the coarser k-mesh, printed by the script:
step   energy/eV  volume/Å³  force/(eV/Å)  pressure/GPa  cycles
   1  -335.43049    428.679        0.2029        -1.875       8
   2  -335.52333    420.594        0.2053        -1.603      11
   3  -335.62571    410.148        0.1646         -1.13      11
   4  -335.68749    401.664        0.1333        -0.896      11
   5  -335.73136    389.628        0.0638        -0.272      10
   6  -335.72464    384.719        0.1134         0.082      10
   7  -335.72669    385.291        0.2584        -0.371      11
   8  -335.73015    385.053        0.1067          0.03      11
   9  -335.73344    386.077        0.0492        -0.162      11
  10  -335.73436     387.05        0.0153        -0.201      11

VASP's OSZICAR for HgH8N2O10, on the final 5×5×2 k-mesh:
       N       E                     dE             d eps       ncg     rms          rms(c)
DAV:   1    -0.335733487249E+03   -0.33573E+03   -0.42268E+00  6160   0.175E+01    0.213E+00
DAV:   2    -0.335735068898E+03   -0.15816E-02   -0.25133E-01  8256   0.313E+00    0.148E+00
DAV:   3    -0.335736228835E+03   -0.11599E-02   -0.20861E-02  8376   0.750E-01    0.626E-01
DAV:   4    -0.335736410601E+03   -0.18177E-03   -0.17781E-03  8304   0.338E-01    0.144E-01
DAV:   5    -0.335736463777E+03   -0.53176E-04   -0.55838E-04  7720   0.141E-01    0.360E-02
DAV:   6    -0.335736475631E+03   -0.11854E-04   -0.52728E-05  6512   0.473E-02
   1 F= -.33573648E+03 E0= -.33573648E+03  d E =-.907093E-72

The lowest states of the two searches for NaHgN3O9, in the potential:
group  atoms  Å³/atom  meV/atom
P1        28    12.43       0.0
P1        28    12.95       0.4
P1        28    13.10       1.0
P1        28    13.02       1.2
P1        28    12.90       1.5
P1        28    12.90       1.5
P1        28    13.00       2.0
P1        28    12.63       2.1
P1        28    12.72       2.4
P1        28    12.95       2.4
P1        14    12.80       3.7
P1        28    12.69       4.0

The lowest of them:
P1; a 6.713, b 7.419, c 8.331, α 64.1, β 86.6, γ 69.7
Na 0.320 0.378 0.477
Na 0.977 0.243 0.908
Hg 0.618 0.854 0.188
Hg 0.107 0.840 0.708
N 0.495 0.966 0.476
N 0.774 0.656 0.948
N 0.426 0.297 0.867
N 0.250 0.689 0.081
N 0.992 0.995 0.327
N 0.873 0.380 0.491
O 0.344 0.167 0.977
O 0.308 0.695 0.216
O 0.083 0.114 0.321
O 0.008 0.241 0.627
O 0.974 0.848 0.481
O 0.930 0.526 0.374
O 0.614 0.268 0.894
O 0.227 0.532 0.083
O 0.520 0.122 0.353
O 0.213 0.863 0.930
O 0.874 0.612 0.832
O 0.698 0.371 0.475
O 0.521 0.797 0.456
O 0.439 0.965 0.621
O 0.767 0.831 0.951
O 0.687 0.542 0.057
O 0.308 0.453 0.730
O 0.915 0.003 0.192
Na has 6 or 7 O at 2.35–2.65 Å; Hg has 2 or 5 O at 2.11–2.60 Å; N has 3 O at 1.22–1.31 Å.

The lowest states of the two searches for Na2HgN4O12, in the potential:
group  atoms  Å³/atom  meV/atom
C2        19    12.19       0.0
P1        19    12.18       0.0
P1        19    12.56       6.5
P1        19    12.57       6.5
P1        19    13.31       7.1
P1        19    13.31       7.1
P1        19    12.53       7.4
P1        19    12.55       7.4
P1        38    12.56       7.9
P1        19    12.98       8.7
P1        19    12.98       8.7
P1        38    12.99      10.8

The lowest of them:
C2; a 10.053, b 8.095, c 7.517, α 90.0, β 130.8, γ 90.0
Na 2b 0.500 0.595 0.500
Na 2a 0.000 0.942 0.000
Hg 2a 0.000 0.446 0.000
N 4c 0.803 0.363 0.503
N 4c 0.291 0.114 0.081
O 4c 0.712 0.464 0.503
O 4c 0.948 0.313 0.698
O 4c 0.725 0.668 0.161
O 4c 0.263 0.806 0.320
O 4c 0.712 0.506 0.920
O 4c 0.441 0.161 0.160
Na has 8 O at 2.37–2.81 Å; Hg has 6 O at 2.24–2.59 Å; N has 3 O at 1.23–1.28 Å.

The lowest states of the two searches for Na3HgN5O15, in the potential:
group  atoms  Å³/atom  meV/atom
P1        24    12.99       0.0
P1        48    12.97       0.8
P1        24    12.99       1.0
P1        48    13.00       1.1
P1        24    12.90       1.3
P1        48    12.89       1.4
P1        24    12.74       1.8
P1        24    12.95       1.9
P1        24    13.46       1.9
P1        48    12.59       1.9
P1        24    12.75       1.9
P1        48    13.02       2.2

The lowest of them:
P1; a 6.235, b 7.101, c 7.941, α 84.0, β 68.3, γ 72.6
Na 0.170 0.409 0.343
Na 0.344 0.619 0.709
Na 0.810 0.981 0.524
Hg 0.867 0.193 0.987
N 0.333 0.064 0.523
N 0.041 0.773 0.082
N 0.469 0.120 0.949
N 0.709 0.437 0.310
N 0.894 0.556 0.743
O 0.444 0.193 0.479
O 0.984 0.657 0.612
O 0.018 0.848 0.934
O 0.039 0.430 0.806
O 0.942 0.875 0.221
O 0.702 0.494 0.454
O 0.325 0.067 0.908
O 0.552 0.504 0.245
O 0.163 0.599 0.080
O 0.444 0.150 0.108
O 0.660 0.143 0.822
O 0.899 0.298 0.226
O 0.438 0.894 0.553
O 0.677 0.575 0.811
O 0.117 0.112 0.536
Na has 6 to 8 O at 2.31–2.74 Å; Hg has 6 O at 2.20–2.57 Å; N has 3 O at 1.23–1.29 Å.

The lowest states of the two searches for NaHg2N5O15, in the potential:
group  atoms  Å³/atom  meV/atom
P1        46    13.48       0.0
P1        46    13.67       1.2
P1        46    13.13       2.4
P1        46    13.35       3.1
P1        46    13.66       4.0
P1        46    13.61       4.7
P21       46    13.93       6.6
P1        46    14.28       8.6
P1        46    13.70       8.7
P1        46    13.77       9.9
P1        46    14.10      10.6
P1        46    14.16      11.7

The lowest of them:
P1; a 5.214, b 7.664, c 16.186, α 97.4, β 97.4, γ 101.7
Na 0.290 0.848 0.323
Na 0.004 0.769 0.672
Hg 0.595 0.295 0.752
Hg 0.474 0.609 0.125
Hg 0.886 0.050 0.985
Hg 0.831 0.355 0.462
N 0.112 0.235 0.857
N 0.550 0.924 0.688
N 0.424 0.756 0.968
N 0.808 0.657 0.827
N 0.062 0.734 0.488
N 0.390 0.340 0.574
N 0.860 0.026 0.356
N 0.533 0.484 0.287
N 0.904 0.414 0.078
N 0.159 0.972 0.140
O 0.819 0.565 0.754
O 0.316 0.913 0.188
O 0.786 0.869 0.321
O 0.871 0.204 0.873
O 0.934 0.572 0.114
O 0.696 0.576 0.877
O 0.231 0.633 0.953
O 0.777 0.004 0.685
O 0.931 0.623 0.531
O 0.603 0.770 0.034
O 0.389 0.013 0.718
O 0.375 0.570 0.246
O 0.153 0.310 0.795
O 0.284 0.188 0.902
O 0.106 0.671 0.419
O 0.109 0.355 0.066
O 0.130 0.893 0.520
O 0.466 0.760 0.664
O 0.237 0.338 0.627
O 0.911 0.819 0.839
O 0.682 0.314 0.053
O 0.517 0.485 0.362
O 0.084 0.117 0.362
O 0.976 0.033 0.163
O 0.679 0.411 0.249
O 0.680 0.095 0.390
O 0.471 0.876 0.923
O 0.325 0.369 0.501
O 0.621 0.313 0.594
O 0.197 0.967 0.063
Na has 6 or 7 O at 2.32–2.78 Å; Hg has 2 or 4 O at 2.11–2.54 Å; N has 3 O at 1.21–1.32 Å.

The lowest states of the two searches for HgN2O6, in the potential:
group  atoms  Å³/atom  meV/atom
P21/c     18    12.61       0.0
P21/c     18    12.61       0.0
C2        18    12.62       2.2
C2        18    12.62       2.2
P21/c     18    12.73       2.3
P21/c     18    12.73       2.3
P1        18    12.00       2.9
P1        18    12.00       2.9
P1        18    11.98       2.9
Cc        18    12.41       3.5
Cc        18    12.40       3.5
P1        18    12.02       4.3

The lowest of them:
P21/c; a 4.949, b 5.630, c 9.523, α 90.0, β 121.2, γ 90.0
Hg 2a 0.000 0.000 0.000
N 4e 0.372 0.828 0.327
O 4e 0.570 0.244 0.041
O 4e 0.926 0.369 0.281
O 4e 0.574 0.870 0.293
Hg has 2 O at 2.06 Å; N has 3 O at 1.23–1.31 Å.

The lowest states of the two searches for HgHNO4, in the potential:
group  atoms  Å³/atom  meV/atom
P21/c     28    11.59       0.0
P21/c     28    11.59       0.0
P-1       14    11.68       7.6
P-1       14    12.08      12.1
P-1       14    12.08      12.1
P-1       14    12.06      12.3
P-1       14    12.06      12.3
P1        28    12.04      12.7
P1        28    12.07      13.4
P1        28    12.05      13.4
P1        28    12.03      14.1
P1        56    12.01      14.1

The lowest of them:
P21/c; a 6.538, b 7.130, c 7.683, α 90.0, β 115.0, γ 90.0
Hg 4e 0.992 0.369 0.730
H 4e 0.274 0.364 0.449
N 4e 0.586 0.339 0.920
O 4e 0.426 0.425 0.798
O 4e 0.213 0.892 0.538
O 4e 0.892 0.630 0.602
O 4e 0.557 0.200 0.007
Hg has 2 O at 2.08 Å; H has 1 O at 0.98 Å; N has 3 O at 1.23–1.27 Å.

The lowest states of the two searches for Hg2HN3O10, in the potential:
group  atoms  Å³/atom  meV/atom
P1        32    12.75       0.0
P1        16    12.42       5.0
P1        16    12.41       5.0
P1        32    12.43       5.2
P1        16    12.51       5.7
P1        16    12.49       5.7
P1        32    12.39       6.5
P1        64    12.38       6.6
P1        32    12.40       7.9
P1        32    12.71       7.9
P1        32    12.44       9.0
P1        16    12.23       9.4

The lowest of them:
P1; a 5.239, b 6.868, c 11.428, α 90.0, β 83.0, γ 89.0
Hg 0.776 0.405 0.719
Hg 0.581 0.914 0.423
Hg 0.160 0.052 0.077
Hg 0.171 0.548 0.085
H 0.115 0.791 0.918
H 0.238 0.286 0.241
N 0.214 0.165 0.666
N 0.575 0.320 0.378
N 0.718 0.781 0.807
N 0.014 0.722 0.501
N 0.644 0.748 0.174
N 0.691 0.247 0.983
O 0.520 0.477 0.337
O 0.440 0.171 0.348
O 0.947 0.725 0.806
O 0.352 0.027 0.633
O 0.288 0.316 0.708
O 0.740 0.290 0.443
O 0.560 0.657 0.769
O 0.143 0.606 0.549
O 0.211 0.797 0.986
O 0.637 0.940 0.840
O 0.424 0.806 0.215
O 0.673 0.637 0.087
O 0.662 0.142 0.073
O 0.763 0.709 0.522
O 0.102 0.852 0.433
O 0.836 0.800 0.222
O 0.914 0.289 0.937
O 0.967 0.151 0.657
O 0.117 0.298 0.182
O 0.500 0.308 0.937
Hg has 2 O at 2.04–2.12 Å; H has 1 O at 0.98 Å; N has 3 O at 1.21–1.33 Å.

The lowest states of the two searches for NaHg2HN4O13, in the potential:
group  atoms  Å³/atom  meV/atom
P1        21    12.37       0.0
P1        42    13.04       0.4
P1        42    12.52       0.5
P1        42    12.66       0.8
P1        21    12.70       1.8
P1        21    12.67       1.8
P1        42    12.68       1.8
P1        21    12.67       1.8
P1        42    12.80       4.2
P1        42    12.81       4.8
P1        42    12.56       5.8
P1        63    12.56       6.1

The lowest of them:
P1; a 5.947, b 7.214, c 7.271, α 116.1, β 108.9, γ 91.5
Na 0.919 0.188 0.242
Hg 0.777 0.882 0.512
Hg 0.551 0.515 0.931
H 0.508 0.897 0.174
N 0.663 0.447 0.515
N 0.108 0.478 0.047
N 0.330 0.075 0.591
N 0.138 0.944 0.921
O 0.656 0.839 0.192
O 0.925 0.991 0.855
O 0.071 0.558 0.923
O 0.528 0.168 0.760
O 0.229 0.848 0.788
O 0.159 0.171 0.575
O 0.651 0.262 0.477
O 0.307 0.423 0.106
O 0.778 0.513 0.431
O 0.316 0.894 0.452
O 0.949 0.450 0.117
O 0.563 0.571 0.634
O 0.231 0.005 0.121
Na has 7 O at 2.44–2.75 Å; Hg has 3 or 5 O at 2.07–2.49 Å; H has 1 O at 0.98 Å; N has 3 O at 1.22–1.31 Å.

The lowest states of the two searches for Hg2N2O7, in the potential:
group  atoms  Å³/atom  meV/atom
P1        44    13.35       0.0
P1        22    13.51       1.1
P1        22    13.51       1.1
P1        44    13.39       2.0
P1        44    13.39       2.0
P1        22    13.43       3.4
P1        22    13.45       3.4
P1        44    13.09       3.6
P1        22    13.47       3.8
P1        22    13.48       3.8
P1        22    13.50       4.6
P1        44    13.57       5.1

The lowest of them:
P1; a 6.993, b 9.563, c 9.861, α 77.5, β 71.9, γ 70.9
Hg 0.977 0.262 0.374
Hg 0.767 0.982 0.599
Hg 0.532 0.757 0.294
Hg 0.476 0.262 0.378
Hg 0.546 0.711 0.833
Hg 0.245 0.496 0.106
Hg 0.998 0.195 0.908
Hg 0.045 0.719 0.828
N 0.239 0.004 0.614
N 0.102 0.754 0.382
N 0.312 0.977 0.046
N 0.752 0.989 0.176
N 0.792 0.484 0.112
N 0.571 0.240 0.897
N 0.671 0.544 0.524
N 0.162 0.417 0.688
O 0.405 0.934 0.646
O 0.218 0.286 0.656
O 0.772 0.441 0.594
O 0.726 0.179 0.465
O 0.243 0.075 0.492
O 0.662 0.109 0.879
O 0.146 0.841 0.439
O 0.775 0.117 0.151
O 0.066 0.003 0.704
O 0.219 0.058 0.140
O 0.260 0.004 0.927
O 0.922 0.747 0.408
O 0.801 0.787 0.737
O 0.592 0.971 0.281
O 0.946 0.370 0.104
O 0.870 0.887 0.110
O 0.461 0.863 0.058
O 0.279 0.648 0.926
O 0.823 0.611 0.088
O 0.252 0.674 0.296
O 0.678 0.326 0.903
O 0.235 0.516 0.608
O 0.611 0.473 0.148
O 0.553 0.661 0.570
O 0.688 0.530 0.392
O 0.382 0.296 0.910
O 0.229 0.347 0.288
O 0.026 0.444 0.806
Hg has 2 to 5 O at 2.02–2.58 Å; N has 3 O at 1.22–1.30 Å.

The lowest states of the two searches for NaHg2N3O10, in the potential:
group  atoms  Å³/atom  meV/atom
P1        32    13.41       0.0
P1        32    13.89       0.4
P1        32    13.93       4.0
P1        32    13.45       5.6
P1        32    13.63       8.5
P1        16    13.47       9.4
P1        16    13.46       9.4
P1        32    13.95       9.4
P1        32    14.06       9.5
P1        16    13.73      10.2
P1        32    13.52      10.5
P1        32    13.56      10.7

The lowest of them:
P1; a 7.375, b 7.431, c 9.025, α 84.0, β 76.6, γ 63.1
Na 0.057 0.577 0.706
Na 0.380 0.883 0.730
Hg 0.601 0.426 0.569
Hg 0.198 0.229 0.176
Hg 0.258 0.797 0.387
Hg 0.891 0.986 0.162
N 0.283 0.231 0.500
N 0.784 0.745 0.475
N 0.866 0.162 0.751
N 0.257 0.534 0.986
N 0.660 0.905 0.981
N 0.688 0.441 0.168
O 0.740 0.694 0.613
O 0.692 0.244 0.832
O 0.837 0.784 0.928
O 0.164 0.389 0.445
O 0.387 0.074 0.422
O 0.889 0.201 0.604
O 0.021 0.045 0.798
O 0.322 0.662 0.584
O 0.299 0.229 0.636
O 0.764 0.665 0.371
O 0.625 0.004 0.105
O 0.646 0.336 0.280
O 0.848 0.878 0.450
O 0.283 0.683 0.945
O 0.247 0.420 0.902
O 0.570 0.620 0.156
O 0.852 0.356 0.069
O 0.154 0.976 0.209
O 0.235 0.494 0.133
O 0.507 0.945 0.929
Na has 6 O at 2.32–2.64 Å; Hg has 2 O at 1.99–2.09 Å; N has 3 O at 1.22–1.32 Å.
